# A search for the first reaction for S1: Be3V3Cu2IO12

Its self-consistent runs, the preliminary ones and those for corrections included. Energies and band edges depend on the cutoff and k-points, and different programs and functionals share no zero
| Program | Functional | Cutoff (eV) | Cell | Å³/atom | k-points | Energy (eV) | Pressure (GPa) | Largest force (eV/Å) |
| --- | --- | --- | --- | --- | --- | --- | --- | --- |
| VASP | r2scan+rvv10 (spin) | 500 | Be2O2 | 6.847 | 24 | −32.26271 |  | 0.0221 |
| VASP | r2scan+rvv10 | 600 | Be2O2 | 6.851 | 21 | −32.26701 | −0.002 | 0.0005 |
| VASP | r2scan+rvv10 | 600 | Be2O2 | 6.851 | 64 | −32.26726 | −0.002 | 0.0002 |
| VASP | r2scan+rvv10 (spin) | 500 | Cu5I7 | 30.752 | 8 | −225.59330 |  | 0.0326 |
| VASP | r2scan+rvv10 | 600 | Cu5I7 | 29.377 | 11 | −225.70404 | 0.020 | 0.0040 |
| VASP | r2scan+rvv10 (spin) | 500 | Cu5I7 | 29.377 | 18 | −225.70570 |  | 0.0212 |
| VASP | r2scan+rvv10 | 500 | Cu5I7 | 29.377 | 18 | −225.70570 |  | 0.0212 |
| VASP | r2scan+rvv10 (spin) | 500 | Cu5I7 | 29.377 | 18 | −225.70570 |  | 0.0211 |
| VASP | r2scan+rvv10 (spin) | 500 | Cu5I7 | 29.377 | 26 | −225.70362 |  | 0.0224 |
| VASP | r2scan+rvv10 (spin) | 500 | Cu5I7 | 29.377 | 18 | −225.70570 |  | 0.0213 |
| VASP | r2scan+rvv10 | 600 | Cu5I7 | 29.377 | 50 | −225.67132 | −0.054 | 0.0171 |
| VASP | r2scan+rvv10 (spin) | 500 | V2Cu1O6 | 10.893 | 31 | −96.20524 |  | 0.5282 |
| VASP | r2scan+rvv10 (spin) | 600 | V2Cu1O6 | 10.672 | 31 | −96.25779 | 0.059 | 0.0121 |
| VASP | r2scan+rvv10 (spin) | 600 | V2Cu1O6 | 10.672 | 148 | −96.25689 | 0.232 | 0.0130 |
| VASP | r2scan+rvv10 | 500 | V2Cu1O6 | 10.672 | 58 | −95.91132 |  | 0.3568 |
| VASP | r2scan+rvv10 (spin) | 500 | V2Cu1O6 | 10.672 | 58 | −96.22369 |  | 0.0235 |
| VASP | r2scan+rvv10 (spin) | 500 | V4Cu2O12 | 10.672 | 30 | −192.45798 |  | 0.0434 |
| VASP | r2scan+rvv10 (spin) | 500 | V4Cu2O12 | 10.672 | 31 | −192.47181 |  | 0.0433 |
| VASP | r2scan+rvv10 (spin) | 500 | V2Cu1O6 | 10.672 | 61 | −96.22384 |  | 0.0229 |
| VASP | r2scan+rvv10 (spin) | 600 | V4Cu2O12 | 10.672 | 62 | −192.53384 | 0.183 | 0.0556 |
| VASP | r2scan+rvv10 (spin) | 500 | Na4Cl3 | 24.900 | 8 | −42.83400 |  | 0.1456 |
| VASP | r2scan+rvv10 (spin) | 600 | Na4Cl3 | 24.559 | 10 | −42.86605 | −0.041 | 0.0097 |
| VASP | r2scan+rvv10 | 600 | Na4Cl3 | 24.559 | 33 | −42.86296 | 0.029 | 0.0102 |
| VASP | r2scan+rvv10 (spin) | 500 | Na4Cl12 | 23.805 | 9 | −99.46628 |  | 0.0644 |
| VASP | r2scan+rvv10 | 600 | Na4Cl12 | 22.709 | 6 | −99.54727 | 0.018 | 0.0084 |
| VASP | r2scan+rvv10 | 600 | Na4Cl12 | 22.709 | 16 | −99.54665 | 0.100 | 0.0114 |
| VASP | r2scan+rvv10 (spin) | 500 | Na1Cl1 | 21.943 | 10 | −13.30872 |  | 0.0000 |
| VASP | r2scan+rvv10 | 600 | Na1Cl1 | 21.407 | 8 | −13.31157 | 0.001 | 0.0000 |
| VASP | r2scan+rvv10 | 600 | Na1Cl1 | 21.407 | 22 | −13.31333 | 0.087 | 0.0000 |
| VASP | r2scan+rvv10 (spin) | 500 | Na6Cl6 | 22.553 | 6 | −78.98477 |  | 0.0241 |
| VASP | r2scan+rvv10 | 600 | Na6Cl6 | 21.965 | 6 | −79.01155 | −0.010 | 0.0028 |
| VASP | r2scan+rvv10 | 600 | Na6Cl6 | 21.965 | 15 | −79.01200 | 0.091 | 0.0029 |
| VASP | r2scan+rvv10 (spin) | 500 | Na2Cl2 | 29.090 | 10 | −26.09289 |  | 0.0159 |
| VASP | r2scan+rvv10 | 600 | Na2Cl2 | 26.128 | 8 | −26.31276 | 0.032 | 0.0018 |
| VASP | r2scan+rvv10 | 600 | Na2Cl2 | 26.157 | 8 | −26.31259 | −0.001 | 0.0003 |
| VASP | r2scan+rvv10 | 600 | Na2Cl2 | 26.157 | 32 | −26.31268 | 0.094 | 0.0000 |
| VASP | r2scan+rvv10 (spin) | 500 | Na6Cu1Cl8 | 22.813 | 3 | −103.71334 |  | 0.0287 |
| VASP | r2scan+rvv10 (spin) | 600 | Na6Cu1Cl8 | 22.032 | 4 | −103.76470 | 0.029 | 0.0121 |
| VASP | r2scan+rvv10 | 500 | Na6Cu1Cl8 | 22.032 | 8 | −103.52695 |  | 0.0283 |
| VASP | r2scan+rvv10 (spin) | 500 | Na6Cu1Cl8 | 22.032 | 8 | −103.75724 |  | 0.0113 |
| VASP | r2scan+rvv10 (spin) | 500 | Na12Cu2Cl16 | 22.032 | 10 | −207.46347 |  | 0.0293 |
| VASP | r2scan+rvv10 (spin) | 500 | Na6Cu1Cl8 | 22.028 | 6 | −103.79587 |  | 0.3572 |
| VASP | r2scan+rvv10 (spin) | 500 | Na6Cu1Cl8 | 22.032 | 4 | −103.75863 |  | 0.0111 |
| VASP | r2scan+rvv10 (spin) | 500 | Na6Cu1Cl8 | 22.028 | 6 | −103.80578 |  | 0.3703 |
| VASP | r2scan+rvv10 (spin) | 500 | Na6Cu1Cl8 | 22.028 | 6 | −103.74785 |  | 0.0384 |
| VASP | r2scan+rvv10 (spin) | 500 | Na6Cu1Cl8 | 22.028 | 6 | −103.74784 |  | 0.0372 |
| VASP | r2scan+rvv10 (spin) | 600 | Na6Cu1Cl8 | 22.118 | 5 | −103.90165 | 0.015 | 0.0124 |
| VASP | r2scan+rvv10 (spin) | 600 | Na6Cu1Cl8 | 22.118 | 12 | −103.90219 | 0.107 | 0.0130 |
| VASP | r2scan+rvv10 (spin) | 500 | Na6Cu1Cl8 | 22.118 | 6 | −103.89745 |  | 0.0113 |
| VASP | r2scan+rvv10 (spin) | 500 | Na12Cu2Cl16 | 22.118 | 6 | −207.79031 |  | 0.0101 |
| VASP | r2scan+rvv10 (spin) | 500 | Na6Cu1Cl8 | 22.118 | 8 | −103.89731 |  | 0.0115 |
| VASP | r2scan+rvv10 (spin) | 500 | Na4V4O12 | 13.829 | 8 | −196.07063 |  | 0.5930 |
| VASP | r2scan+rvv10 | 600 | Na4V4O12 | 13.396 | 6 | −196.20912 | −0.063 | 0.0371 |
| VASP | r2scan+rvv10 | 600 | Na4V4O12 | 13.396 | 24 | −196.20983 | −0.038 | 0.0369 |
| VASP | r2scan+rvv10 (spin) | 500 | Cu2I3 | 31.712 | 12 | −95.08867 |  | 0.0472 |
| VASP | r2scan+rvv10 | 600 | Cu2I3 | 29.977 | 15 | −95.14083 | −0.052 | 0.0041 |
| VASP | r2scan+rvv10 (spin) | 500 | Cu2I3 | 29.977 | 26 | −95.10601 |  | 0.0179 |
| VASP | r2scan+rvv10 | 500 | Cu2I3 | 29.977 | 26 | −95.10600 |  | 0.0178 |
| VASP | r2scan+rvv10 (spin) | 500 | Cu2I3 | 29.977 | 26 | −95.10600 |  | 0.0184 |
| VASP | r2scan+rvv10 (spin) | 500 | Cu4I6 | 29.977 | 24 | −190.24060 |  | 0.0229 |
| VASP | r2scan+rvv10 | 500 | Cu2I3 | 29.977 | 30 | −95.12100 |  | 0.0207 |
| VASP | r2scan+rvv10 | 600 | Cu2I3 | 29.977 | 65 | −95.11472 | 0.001 | 0.0190 |
| VASP | r2scan+rvv10 (spin) | 500 | I1Na6Cl5 | 23.818 | 10 | −96.80387 |  | 0.0127 |
| VASP | r2scan+rvv10 | 600 | I1Na6Cl5 | 23.320 | 8 | −96.82299 | 0.004 | 0.0032 |
| VASP | r2scan+rvv10 | 600 | I1Na6Cl5 | 23.320 | 30 | −96.82599 | 0.084 | 0.0031 |
| VASP | r2scan+rvv10 (spin) | 500 | Cu1Cl2 | 23.128 | 25 | −24.36504 |  | 0.0871 |
| VASP | r2scan+rvv10 (spin) | 600 | Cu1Cl2 | 21.178 | 25 | −24.38651 | 0.010 | 0.0034 |
| VASP | r2scan+rvv10 (spin) | 600 | Cu1Cl2 | 21.162 | 25 | −24.38641 | 0.023 | 0.0008 |
| VASP | r2scan+rvv10 (spin) | 600 | Cu1Cl2 | 21.162 | 138 | −24.38654 | 0.098 | 0.0012 |
| VASP | r2scan+rvv10 | 500 | Cu1Cl2 | 21.162 | 41 | −24.13642 |  | 0.0247 |
| VASP | r2scan+rvv10 (spin) | 500 | Cu1Cl2 | 21.162 | 41 | −24.38845 |  | 0.0016 |
| VASP | r2scan+rvv10 (spin) | 500 | Cu2Cl4 | 21.162 | 34 | −48.74660 |  | 0.0020 |
| VASP | r2scan+rvv10 (spin) | 500 | Cu2Cl4 | 21.162 | 25 | −48.77504 |  | 0.0049 |
| VASP | r2scan+rvv10 (spin) | 500 | Cu2Cl4 | 21.162 | 32 | −48.78575 |  | 0.0072 |
| VASP | r2scan+rvv10 (spin) | 500 | Cu1Cl2 | 21.162 | 60 | −24.38831 |  | 0.0017 |
| VASP | r2scan+rvv10 (spin) | 500 | Cu2Cl4 | 21.162 | 37 | −48.75330 |  | 0.0093 |
| VASP | r2scan+rvv10 (spin) | 500 | Cu1Cl2 | 21.162 | 46 | −24.38849 |  | 0.0015 |
| VASP | r2scan+rvv10 (spin) | 600 | Cu2Cl4 | 21.162 | 58 | −48.78254 | 0.056 | 0.0100 |
| VASP | r2scan+rvv10 (spin) | 500 | Cu3I4 | 29.843 | 4 | −130.52429 |  | 0.0013 |
| VASP | r2scan+rvv10 | 600 | Cu3I4 | 29.058 | 8 | −130.57113 | −0.020 | 0.0065 |
| VASP | r2scan+rvv10 (spin) | 500 | Cu3I4 | 29.058 | 10 | −130.52434 |  | 0.0029 |
| VASP | r2scan+rvv10 | 500 | Cu3I4 | 29.058 | 10 | −130.52428 |  | 0.0025 |
| VASP | r2scan+rvv10 (spin) | 500 | Cu3I4 | 29.058 | 18 | −130.52384 |  | 0.0033 |
| VASP | r2scan+rvv10 (spin) | 500 | Cu6I8 | 29.058 | 13 | −261.07779 |  | 0.0092 |
| VASP | r2scan+rvv10 | 500 | Cu3I4 | 29.058 | 14 | −130.53471 |  | 0.0089 |
| VASP | r2scan+rvv10 | 600 | Cu3I4 | 29.058 | 19 | −130.52754 | 0.071 | 0.0033 |
| VASP | r2scan+rvv10 (spin) | 500 | Cu4V4O14 | 12.709 | 9 | −227.89477 |  | 0.4914 |
| VASP | r2scan+rvv10 (spin) | 600 | Cu4V4O14 | 12.540 | 9 | −227.99874 | −0.018 | 0.0316 |
| VASP | r2scan+rvv10 (spin) | 600 | Cu4V4O14 | 12.540 | 27 | −227.99927 | −0.051 | 0.0321 |
| VASP | r2scan+rvv10 | 500 | Cu4V4O14 | 12.540 | 15 | −226.76464 |  | 0.4863 |
| VASP | r2scan+rvv10 (spin) | 500 | Cu4V4O14 | 12.540 | 15 | −227.95194 |  | 0.0288 |
| VASP | r2scan+rvv10 (spin) | 500 | Cu4V4O14 | 12.540 | 15 | −227.99012 |  | 0.0940 |
| VASP | r2scan+rvv10 (spin) | 500 | Cu4V4O14 | 12.540 | 15 | −227.97790 |  | 0.0556 |
| VASP | r2scan+rvv10 (spin) | 500 | Cu4V4O14 | 12.540 | 15 | −227.95936 |  | 0.1028 |
| VASP | r2scan+rvv10 (spin) | 600 | Cu4V4O14 | 12.540 | 26 | −228.03711 | −0.097 | 0.1012 |
| VASP | r2scan+rvv10 (spin) | 500 | Na2V6O16 | 12.388 | 8 | −254.55045 |  | 0.8952 |
| VASP | r2scan+rvv10 | 600 | Na2V6O16 | 12.112 | 6 | −254.74126 | 0.002 | 0.0338 |
| VASP | r2scan+rvv10 | 600 | Na2V6O16 | 12.112 | 28 | −254.73944 | 0.036 | 0.0303 |
